# A shear to the peak of the stress for S7: PoGeO3

Its self-consistent runs. A gap that is reported also takes in k-points off these meshes. More runs aren't shown, and the results use them
| Program | Functional | Cutoff (eV) | Cell | Å³/atom | k-points | Energy (eV) | Band edges on its mesh (eV) | Pressure (GPa) | Largest force (eV/Å) |
| --- | --- | --- | --- | --- | --- | --- | --- | --- | --- |
| Our DFT code | r2scan+rvv10 | 500 | Ge4Po4O12 | 13.930 | 71 | −91629.71066 | 10.6881 11.5038 | −1.095 | 0.0013 |
| Our DFT code | r2scan+rvv10 | 500 | Ge4Po4O12 | 13.930 | 71 | −91629.71934 | 10.6267 11.5126 | −0.909 | 0.0013 |
| Our DFT code | r2scan+rvv10 | 500 | Ge4Po4O12 | 13.930 | 71 | −91629.70421 | 10.6351 11.5192 | −1.371 | 0.0017 |
| Our DFT code | r2scan+rvv10 | 500 | Ge4Po4O12 | 13.875 | 71 | −91629.65311 | 10.6672 11.5377 | −0.091 | 0.0014 |
| Our DFT code | r2scan+rvv10 | 500 | Ge4Po4O12 | 13.869 | 71 | −91629.65321 | 10.6748 11.5475 | 0.005 | 0.0012 |
| Our DFT code | r2scan+rvv10 | 500 | Ge4Po4O12 | 13.944 | 71 | −91629.40526 | 10.4943 11.3450 | −0.149 | 0.0011 |
| Our DFT code | r2scan+rvv10 | 500 | Ge4Po4O12 | 13.938 | 71 | −91629.40566 | 10.5019 11.3568 | −0.004 | 0.0019 |
| Our DFT code | r2scan+rvv10 | 500 | Ge4Po4O12 | 14.007 | 71 | −91628.99746 | 10.3863 11.1482 | −0.105 | 0.0026 |
| Our DFT code | r2scan+rvv10 | 500 | Ge4Po4O12 | 14.006 | 71 | −91628.99874 | 10.3929 11.1557 | 0.031 | 0.0077 |
| Our DFT code | r2scan+rvv10 | 500 | Ge4Po4O12 | 14.074 | 71 | −91628.47131 | 10.3150 10.9551 | 0.134 | 0.0051 |
| Our DFT code | r2scan+rvv10 | 500 | Ge4Po4O12 | 14.107 | 71 | −91628.48745 | 10.2913 10.9281 | 0.113 | 0.0027 |
| Our DFT code | r2scan+rvv10 | 500 | Ge4Po4O12 | 14.127 | 71 | −91628.49136 | 10.2730 10.9050 | 0.030 | 0.0111 |
| Our DFT code | r2scan+rvv10 | 500 | Ge4Po4O12 | 14.249 | 71 | −91628.07795 | 10.1380 10.7466 | −1.138 | 0.0096 |
| Our DFT code | r2scan+rvv10 | 500 | Ge4Po4O12 | 14.220 | 71 | −91628.18936 | 10.2158 10.8957 | −1.033 | 0.0041 |
| Our DFT code | r2scan+rvv10 | 500 | Ge4Po4O12 | 14.156 | 71 | −91628.26489 | 10.2848 11.0676 | −0.639 | 0.0118 |
| Our DFT code | r2scan+rvv10 | 500 | Ge4Po4O12 | 14.059 | 71 | −91628.28751 | 10.4236 11.2390 | −0.033 | 0.0072 |
| Our DFT code | r2scan+rvv10 | 500 | Ge4Po4O12 | 14.065 | 71 | −91628.28856 | 10.4065 11.2199 | −0.096 | 0.0101 |
| Our DFT code | r2scan+rvv10 | 500 | Ge4Po4O12 | 14.054 | 71 | −91628.28830 | 10.4176 11.2291 | −0.020 | 0.0111 |
| Our DFT code | r2scan+rvv10 | 500 | Ge4Po4O12 | 14.052 | 71 | −91628.28834 | 10.4215 11.2338 | 0.002 | 0.0084 |
| Our DFT code | r2scan+rvv10 | 500 | Ge4Po4O12 | 14.052 | 71 | −91628.28843 | 10.4208 11.2327 | −0.006 | 0.0123 |
| Our DFT code | r2scan+rvv10 | 500 | Ge4Po4O12 | 14.052 | 71 | −91628.28839 | 10.4213 11.2335 | −0.001 | 0.0119 |
| Our DFT code | r2scan+rvv10 | 500 | Ge4Po4O12 | 14.067 | 71 | −91628.75015 | 10.3326 11.0241 | 0.019 | 0.0105 |
| Our DFT code | r2scan+rvv10 | 500 | Ge4Po4O12 | 14.067 | 71 | −91628.74992 | 10.3270 11.0208 | −0.022 | 0.0064 |
| Our DFT code | r2scan+rvv10 | 500 | Ge4Po4O12 | 14.188 | 71 | −91628.24869 | 10.2088 10.7955 | −0.163 | 0.0071 |
| Our DFT code | r2scan+rvv10 | 500 | Ge4Po4O12 | 14.189 | 71 | −91628.25972 | 10.2228 10.8019 | −0.207 | 0.0060 |
| Our DFT code | r2scan+rvv10 | 500 | Ge4Po4O12 | 14.163 | 71 | −91628.26774 | 10.2668 10.8549 | −0.272 | 0.0048 |
| Our DFT code | r2scan+rvv10 | 500 | Ge4Po4O12 | 14.091 | 71 | −91628.29762 | 10.3752 11.0525 | −0.190 | 0.0119 |
| Our DFT code | r2scan+rvv10 | 500 | Ge4Po4O12 | 14.023 | 71 | −91628.31677 | 10.4958 11.2412 | 0.162 | 0.0115 |
| Our DFT code | r2scan+rvv10 | 500 | Ge4Po4O12 | 14.044 | 71 | −91628.32386 | 10.4455 11.2124 | −0.014 | 0.0040 |
| Our DFT code | r2scan+rvv10 | 500 | Ge4Po4O12 | 14.047 | 71 | −91628.32378 | 10.4354 11.2037 | −0.047 | 0.0116 |
| Our DFT code | r2scan+rvv10 | 500 | Ge4Po4O12 | 14.042 | 71 | −91628.32350 | 10.4431 11.2162 | 0.015 | 0.0103 |
| Our DFT code | r2scan+rvv10 | 500 | Ge4Po4O12 | 14.043 | 71 | −91628.32382 | 10.4413 11.2097 | −0.006 | 0.0102 |
| Our DFT code | r2scan+rvv10 | 500 | Ge4Po4O12 | 14.042 | 71 | −91628.32384 | 10.4425 11.2110 | −0.001 | 0.0081 |
| Our DFT code | r2scan+rvv10 | 500 | Ge4Po4O12 | 14.042 | 71 | −91628.32380 | 10.4427 11.2112 | 0.002 | 0.0089 |
| Our DFT code | r2scan+rvv10 | 500 | Ge4Po4O12 | 14.037 | 71 | −91628.87679 | 10.3596 11.0883 | 0.007 | 0.0127 |
